# A search for the full decomposition for F1-1: GdHoScSnBr11

Its self-consistent runs, the preliminary ones and those for corrections included. Energies and band edges depend on the cutoff and k-points, and different programs and functionals share no zero
| Program | Functional | Cutoff (eV) | Cell | Å³/atom | k-points | Energy (eV) | Pressure (GPa) | Largest force (eV/Å) |
| --- | --- | --- | --- | --- | --- | --- | --- | --- |
| VASP | r2scan+rvv10 (spin, 4f in the core) | 500 | Ho2Br6 | 38.168 | 10 | −160.58061 |  | 0.0563 |
| VASP | r2scan+rvv10 (4f in the core) | 600 | Ho2Br6 | 33.964 | 7 | −160.69131 | 0.028 | 0.0045 |
| VASP | r2scan+rvv10 (4f in the core) | 600 | Ho2Br6 | 34.064 | 8 | −160.68708 | −0.004 | 0.0008 |
| VASP | r2scan+rvv10 (4f in the core) | 600 | Ho2Br6 | 34.064 | 27 | −160.69196 | 0.004 | 0.0028 |
| VASP | r2scan+rvv10 (spin) | 500 | Sc2Br6 | 32.650 | 5 | −121.11673 |  | 0.0430 |
| VASP | r2scan+rvv10 | 600 | Sc2Br6 | 30.027 | 4 | −121.20577 | −0.030 | 0.0059 |
| VASP | r2scan+rvv10 | 600 | Sc2Br6 | 30.011 | 4 | −121.20612 | 0.006 | 0.0011 |
| VASP | r2scan+rvv10 | 600 | Sc2Br6 | 30.011 | 18 | −121.20634 | 0.012 | 0.0021 |
| VASP | r2scan+rvv10 (spin) | 500 | Sn4Br8 | 33.691 | 8 | −211.73754 |  | 0.0690 |
| VASP | r2scan+rvv10 | 600 | Sn4Br8 | 31.122 | 6 | −211.87918 | 0.029 | 0.0049 |
| VASP | r2scan+rvv10 | 600 | Sn4Br8 | 31.122 | 18 | −211.85455 | 0.065 | 0.0172 |
| VASP | r2scan+rvv10 (spin) | 500 | Br6Gd1Sc1 | 37.373 | 10 | −148.26413 |  | 0.0545 |
| VASP | r2scan+rvv10 (spin) | 600 | Br6Gd1Sc1 | 32.891 | 7 | −148.41869 | −0.034 | 0.0078 |
| VASP | r2scan+rvv10 (spin) | 600 | Br6Gd1Sc1 | 32.801 | 8 | −148.41467 | 0.003 | 0.0025 |
| VASP | r2scan+rvv10 (spin) | 500 | Br12Gd2Sc2 | 32.801 | 6 | −296.78933 |  | 0.0053 |
| VASP | r2scan+rvv10 (spin) | 500 | Br6Gd1Sc1 | 32.801 | 11 | −148.39462 |  | 0.0033 |
| VASP | r2scan+rvv10 (spin) | 500 | Br6Gd1Sc1 | 32.801 | 10 | −148.39558 |  | 0.0033 |
| VASP | r2scan+rvv10 (spin) | 500 | Br12Gd2Sc2 | 32.801 | 8 | −296.78919 |  | 0.0045 |
| VASP | r2scan+rvv10 (spin) | 500 | Br6Gd1Sc1 | 32.801 | 12 | −148.39452 |  | 0.0031 |
| VASP | r2scan+rvv10 (spin) | 600 | Br6Gd1Sc1 | 32.801 | 33 | −148.41973 | −0.009 | 0.0035 |
| VASP | r2scan+rvv10 (spin) | 500 | Br6Gd1Sc1 | 37.373 | 22 | −148.26437 |  | 0.0548 |
| VASP | r2scan+rvv10 (spin) | 500 | Br12Gd2Sc2 | 37.373 | 14 | −296.53026 |  | 0.0527 |
| VASP | r2scan+rvv10 (spin) | 500 | Br6Gd1Sc1 | 37.373 | 24 | −148.26436 |  | 0.0548 |
| VASP | r2scan+rvv10 (spin, Ho 4f in the core) | 500 | Ho7Gd1 | 31.571 | 9 | −268.76276 |  | 0.1495 |
| VASP | r2scan+rvv10 (spin, Ho 4f in the core) | 600 | Ho7Gd1 | 31.675 | 9 | −268.79973 | −0.026 | 0.0019 |
| VASP | r2scan+rvv10 (spin, Ho 4f in the core) | 500 | Ho7Gd1 | 31.675 | 20 | −268.86043 |  | 0.0367 |
| VASP | r2scan+rvv10 (spin, Ho 4f in the core) | 500 | Ho7Gd1 | 31.675 | 20 | −268.86044 |  | 0.0367 |
| VASP | r2scan+rvv10 (spin, Ho 4f in the core) | 500 | Ho7Gd1 | 31.675 | 20 | −268.86044 |  | 0.0363 |
| VASP | r2scan+rvv10 (spin, Ho 4f in the core) | 600 | Ho7Gd1 | 31.675 | 28 | −268.85897 | −0.084 | 0.0219 |
| VASP | r2scan+rvv10 (spin) | 500 | Gd2Sc2Sn2 | 26.913 | 8 | −160.88142 |  | 0.0401 |
| VASP | r2scan+rvv10 (spin) | 600 | Gd2Sc2Sn2 | 26.759 | 12 | −160.93347 | 0.020 | 0.0148 |
| VASP | r2scan+rvv10 (spin) | 500 | Gd2Sc2Sn2 | 26.759 | 20 | −160.51659 |  | 0.2173 |
| VASP | r2scan+rvv10 (spin) | 500 | Gd2Sc2Sn2 | 26.759 | 20 | −160.90202 |  | 0.0246 |
| VASP | r2scan+rvv10 (spin) | 500 | Gd4Sc4Sn4 | 26.759 | 16 | −321.54924 |  | 0.0739 |
| VASP | r2scan+rvv10 (spin) | 500 | Gd2Sc2Sn2 | 26.759 | 22 | −160.90555 |  | 0.0312 |
| VASP | r2scan+rvv10 (spin) | 500 | Gd4Sc4Sn4 | 26.759 | 22 | −321.23855 |  | 0.2182 |
| VASP | r2scan+rvv10 (spin) | 500 | Gd4Sc4Sn4 | 26.759 | 31 | −321.34417 |  | 0.1629 |
| VASP | r2scan+rvv10 (spin) | 500 | Gd2Sc2Sn2 | 26.759 | 30 | −160.90806 |  | 0.0164 |
| VASP | r2scan+rvv10 (spin) | 600 | Gd2Sc2Sn2 | 26.759 | 48 | −160.95028 | −0.067 | 0.0259 |
| VASP | r2scan+rvv10 (spin, 4f in the core) | 500 | Ho6Sc4Sn6 | 26.028 | 6 | −409.44853 |  | 0.0627 |
| VASP | r2scan+rvv10 (spin, 4f in the core) | 600 | Ho6Sc4Sn6 | 25.565 | 9 | −409.54758 | −0.012 | 0.0143 |
| VASP | r2scan+rvv10 (spin, 4f in the core) | 600 | Ho6Sc4Sn6 | 25.566 | 9 | −409.54756 | 0.003 | 0.0145 |
| VASP | r2scan+rvv10 (spin, 4f in the core) | 500 | Ho6Sc4Sn6 | 25.565 | 12 | −409.48961 |  | 0.0235 |
| VASP | r2scan+rvv10 (4f in the core) | 500 | Ho6Sc4Sn6 | 25.565 | 12 | −409.47181 |  | 0.0166 |
| VASP | r2scan+rvv10 (spin, 4f in the core) | 600 | Ho6Sc4Sn6 | 25.565 | 20 | −409.54319 | −0.029 | 0.0177 |
| VASP | r2scan+rvv10 (spin, 4f in the core) | 600 | Ho6Sc4Sn6 | 25.565 | 20 | −409.54375 | −0.021 | 0.0183 |
| VASP | r2scan+rvv10 (spin, Ho 4f in the core) | 500 | Ho2Gd1 | 31.543 | 10 | −105.50496 |  | 0.0338 |
| VASP | r2scan+rvv10 (spin, Ho 4f in the core) | 600 | Ho2Gd1 | 32.510 | 14 | −105.51705 | 0.004 | 0.0072 |
| VASP | r2scan+rvv10 (spin, Ho 4f in the core) | 500 | Ho4Gd2 | 32.510 | 57 | −210.87961 |  | 0.1082 |
| VASP | r2scan+rvv10 (spin, Ho 4f in the core) | 500 | Ho2Gd1 | 32.510 | 48 | −105.49913 |  | 0.0245 |
| VASP | r2scan+rvv10 (spin, Ho 4f in the core) | 500 | Ho2Gd1 | 32.510 | 42 | −105.50763 |  | 0.0422 |
| VASP | r2scan+rvv10 (spin, Ho 4f in the core) | 500 | Ho4Gd2 | 32.510 | 21 | −211.04456 |  | 0.0577 |
| VASP | r2scan+rvv10 (spin, Ho 4f in the core) | 600 | Ho4Gd2 | 32.307 | 8 | −211.07678 | −0.007 | 0.0018 |
| VASP | r2scan+rvv10 (spin, Ho 4f in the core) | 600 | Ho4Gd2 | 32.307 | 32 | −211.07284 | −0.089 | 0.0058 |
| VASP | r2scan+rvv10 (spin) | 500 | Sc6Sn2 | 22.686 | 9 | −134.25931 |  | 0.1786 |
| VASP | r2scan+rvv10 (spin) | 600 | Sc6Sn2 | 22.603 | 12 | −134.32326 | −0.011 | 0.0185 |
| VASP | r2scan+rvv10 | 500 | Sc6Sn2 | 22.603 | 20 | −133.80926 |  | 0.0108 |
| VASP | r2scan+rvv10 (spin) | 500 | Sc6Sn2 | 22.603 | 20 | −134.24390 |  | 0.0202 |
| VASP | r2scan+rvv10 (spin) | 500 | Sc6Sn2 | 22.603 | 20 | −133.95452 |  | 0.0325 |
| VASP | r2scan+rvv10 (spin) | 500 | Sc6Sn2 | 22.603 | 36 | −133.95452 |  | 0.0306 |
| VASP | r2scan+rvv10 (spin) | 500 | Sc6Sn2 | 22.603 | 36 | −134.24387 |  | 0.0172 |
| VASP | r2scan+rvv10 (spin) | 500 | Sc6Sn2 | 22.603 | 36 | −134.24385 |  | 0.0200 |
| VASP | r2scan+rvv10 (spin) | 500 | Sc12Sn4 | 22.603 | 32 | −268.03797 |  | 0.0841 |
| VASP | r2scan+rvv10 (spin) | 500 | Sc6Sn2 | 22.603 | 28 | −134.24797 |  | 0.0132 |
| VASP | r2scan+rvv10 (spin) | 500 | Sc12Sn4 | 22.603 | 12 | −268.17783 |  | 0.1238 |
| VASP | r2scan+rvv10 (spin) | 600 | Sc6Sn2 | 22.603 | 40 | −134.31566 | −0.064 | 0.0073 |
| VASP | r2scan+rvv10 (spin, 4f in the core) | 500 | Ho5Sc5Sn6 | 25.545 | 7 | −390.23358 |  | 0.0859 |
| VASP | r2scan+rvv10 (spin, 4f in the core) | 600 | Ho5Sc5Sn6 | 25.168 | 8 | −390.28293 | 0.001 | 0.0132 |
| VASP | r2scan+rvv10 (4f in the core) | 500 | Ho5Sc5Sn6 | 25.168 | 18 | −390.17283 |  | 0.0351 |
| VASP | r2scan+rvv10 (spin, 4f in the core) | 500 | Ho5Sc5Sn6 | 25.168 | 18 | −390.18070 |  | 0.0207 |
| VASP | r2scan+rvv10 (spin, 4f in the core) | 600 | Ho5Sc5Sn6 | 25.168 | 27 | −390.24456 | 0.016 | 0.0306 |
| VASP | r2scan+rvv10 (spin, Ho 4f in the core) | 500 | Gd1Ho5 | 31.660 | 12 | −203.53884 |  | 0.0791 |
| VASP | r2scan+rvv10 (spin, Ho 4f in the core) | 600 | Gd1Ho5 | 31.536 | 19 | −203.53341 | −0.003 | 0.0063 |
| VASP | r2scan+rvv10 (spin, Ho 4f in the core) | 500 | Gd2Ho10 | 31.536 | 21 | −407.00589 |  | 0.1977 |
| VASP | r2scan+rvv10 (spin, Ho 4f in the core) | 500 | Gd1Ho5 | 31.536 | 36 | −203.49966 |  | 0.1269 |
| VASP | r2scan+rvv10 (spin, Ho 4f in the core) | 500 | Gd2Ho10 | 31.536 | 38 | −406.75726 |  | 0.1276 |
| VASP | r2scan+rvv10 (spin, Ho 4f in the core) | 500 | Gd1Ho5 | 31.536 | 43 | −203.49200 |  | 0.0783 |
| VASP | r2scan+rvv10 (spin, Ho 4f in the core) | 500 | Gd2Ho10 | 31.536 | 24 | −406.97476 |  | 0.1567 |
| VASP | r2scan+rvv10 (spin, Ho 4f in the core) | 500 | Gd1Ho5 | 31.536 | 48 | −203.49591 |  | 0.0665 |
| VASP | r2scan+rvv10 (spin, Ho 4f in the core) | 600 | Gd2Ho10 | 31.546 | 10 | −407.02706 | −0.007 | 0.0111 |
| VASP | r2scan+rvv10 (spin, Ho 4f in the core) | 600 | Gd2Ho10 | 31.546 | 44 | −407.06124 | 0.007 | 0.0461 |
| VASP | r2scan+rvv10 (spin, Ho 4f in the core) | 500 | Gd2Ho6 | 31.716 | 9 | −276.41321 |  | 0.0239 |
| VASP | r2scan+rvv10 (spin, Ho 4f in the core) | 600 | Gd2Ho6 | 31.868 | 9 | −276.43759 | 0.006 | 0.0106 |
| VASP | r2scan+rvv10 (spin, Ho 4f in the core) | 500 | Gd2Ho6 | 31.868 | 20 | −276.46643 |  | 0.0040 |
| VASP | r2scan+rvv10 (spin, Ho 4f in the core) | 500 | Gd2Ho6 | 31.868 | 20 | −276.46643 |  | 0.0041 |
| VASP | r2scan+rvv10 (spin, Ho 4f in the core) | 500 | Gd2Ho6 | 31.868 | 20 | −276.22785 |  | 0.1505 |
| VASP | r2scan+rvv10 (spin, Ho 4f in the core) | 500 | Gd2Ho6 | 31.868 | 20 | −276.22780 |  | 0.1491 |
| VASP | r2scan+rvv10 (spin, Ho 4f in the core) | 500 | Gd4Ho12 | 31.868 | 12 | −552.84668 |  | 0.1123 |
| VASP | r2scan+rvv10 (spin, Ho 4f in the core) | 500 | Gd4Ho12 | 31.868 | 12 | −552.84665 |  | 0.1120 |
| VASP | r2scan+rvv10 (spin, Ho 4f in the core) | 600 | Gd2Ho6 | 31.868 | 28 | −276.48665 | −0.056 | 0.0041 |
| VASP | r2scan+rvv10 (spin, Ho 4f in the core) | 500 | Gd1Ho1 | 31.988 | 15 | −72.92339 |  | 0.0000 |
| VASP | r2scan+rvv10 (spin, Ho 4f in the core) | 600 | Gd1Ho1 | 32.427 | 30 | −72.92324 | −0.004 | 0.0000 |
| VASP | r2scan+rvv10 (spin, Ho 4f in the core) | 500 | Gd2Ho2 | 32.427 | 111 | −145.61552 |  | 0.0832 |
| VASP | r2scan+rvv10 (spin, Ho 4f in the core) | 500 | Gd1Ho1 | 32.427 | 95 | −72.92275 |  | 0.0000 |
| VASP | r2scan+rvv10 (spin, Ho 4f in the core) | 500 | Gd1Ho1 | 32.427 | 64 | −72.92056 |  | 0.0000 |
| VASP | r2scan+rvv10 (spin, Ho 4f in the core) | 500 | Gd2Ho2 | 32.427 | 48 | −145.73725 |  | 0.0000 |
| VASP | r2scan+rvv10 (spin, Ho 4f in the core) | 500 | Gd1Ho1 | 32.427 | 80 | −72.92031 |  | 0.0000 |
| VASP | r2scan+rvv10 (spin, Ho 4f in the core) | 500 | Gd2Ho2 | 32.427 | 80 | −145.57534 |  | 0.0229 |
| VASP | r2scan+rvv10 (spin, Ho 4f in the core) | 500 | Gd1Ho1 | 32.427 | 64 | −72.92093 |  | 0.0000 |
| VASP | r2scan+rvv10 (spin, Ho 4f in the core) | 500 | Gd4Ho4 | 32.427 | 56 | −291.20846 |  | 0.1001 |
| VASP | r2scan+rvv10 (spin, Ho 4f in the core) | 500 | Gd1Ho1 | 32.427 | 76 | −72.92282 |  | 0.0000 |
| VASP | r2scan+rvv10 (spin, Ho 4f in the core) | 600 | Gd1Ho1 | 32.427 | 135 | −72.93188 | −0.004 | 0.0000 |
| VASP | r2scan+rvv10 (spin, Ho 4f in the core) | 500 | Gd6Ho2 | 32.601 | 9 | −306.92452 |  | 0.0850 |
| VASP | r2scan+rvv10 (spin, Ho 4f in the core) | 600 | Gd6Ho2 | 32.788 | 9 | −307.00381 | 0.067 | 0.0130 |
| VASP | r2scan+rvv10 (spin, Ho 4f in the core) | 500 | Gd6Ho2 | 32.788 | 20 | −306.52333 |  | 0.0289 |
| VASP | r2scan+rvv10 (spin, Ho 4f in the core) | 500 | Gd6Ho2 | 32.788 | 20 | −306.89688 |  | 0.0211 |
| VASP | r2scan+rvv10 (spin, Ho 4f in the core) | 500 | Gd6Ho2 | 32.788 | 20 | −306.89688 |  | 0.0212 |
| VASP | r2scan+rvv10 (spin, Ho 4f in the core) | 500 | Gd6Ho2 | 32.788 | 36 | −306.58024 |  | 0.1116 |
| VASP | r2scan+rvv10 (spin, Ho 4f in the core) | 500 | Gd12Ho4 | 32.788 | 12 | −613.56436 |  | 0.1744 |
| VASP | r2scan+rvv10 (spin, Ho 4f in the core) | 500 | Gd12Ho4 | 32.788 | 12 | −613.56436 |  | 0.1743 |
| VASP | r2scan+rvv10 (spin, Ho 4f in the core) | 600 | Gd6Ho2 | 32.788 | 28 | −306.95526 | 0.043 | 0.0361 |
| VASP | r2scan+rvv10 (spin, Ho 4f in the core) | 500 | Ho1Gd5 | 32.649 | 9 | −234.05008 |  | 0.0577 |
| VASP | r2scan+rvv10 (spin, Ho 4f in the core) | 600 | Ho1Gd5 | 32.946 | 12 | −234.07957 | −0.007 | 0.0122 |
| VASP | r2scan+rvv10 (spin, Ho 4f in the core) | 500 | Ho1Gd5 | 32.946 | 20 | −233.65761 |  | 0.1510 |
| VASP | r2scan+rvv10 (spin, Ho 4f in the core) | 500 | Ho1Gd5 | 32.946 | 20 | −233.98707 |  | 0.0024 |
| VASP | r2scan+rvv10 (spin, Ho 4f in the core) | 500 | Ho1Gd5 | 32.946 | 52 | −233.66537 |  | 0.1525 |
| VASP | r2scan+rvv10 (spin, Ho 4f in the core) | 500 | Ho1Gd5 | 32.946 | 36 | −233.86304 |  | 0.1247 |
| VASP | r2scan+rvv10 (spin, Ho 4f in the core) | 500 | Ho2Gd10 | 32.946 | 12 | −467.77510 |  | 0.1728 |
| VASP | r2scan+rvv10 (spin, Ho 4f in the core) | 600 | Ho1Gd5 | 32.946 | 32 | −234.04855 | 0.031 | 0.0007 |
| VASP | r2scan+rvv10 (spin, Ho 4f in the core) | 500 | Gd7Ho1 | 32.655 | 9 | −314.54075 |  | 0.0383 |
| VASP | r2scan+rvv10 (spin, Ho 4f in the core) | 600 | Gd7Ho1 | 33.073 | 9 | −314.63656 | 0.035 | 0.0063 |
| VASP | r2scan+rvv10 (spin, Ho 4f in the core) | 500 | Gd7Ho1 | 33.073 | 20 | −314.07734 |  | 0.0491 |
| VASP | r2scan+rvv10 (spin, Ho 4f in the core) | 500 | Gd7Ho1 | 33.073 | 20 | −314.50311 |  | 0.0139 |
| VASP | r2scan+rvv10 (spin, Ho 4f in the core) | 500 | Gd7Ho1 | 33.073 | 20 | −314.26539 |  | 0.0468 |
| VASP | r2scan+rvv10 (spin, Ho 4f in the core) | 500 | Gd7Ho1 | 33.073 | 20 | −314.04103 |  | 0.0365 |
| VASP | r2scan+rvv10 (spin, Ho 4f in the core) | 500 | Gd7Ho1 | 33.073 | 52 | −314.22092 |  | 0.1417 |
| VASP | r2scan+rvv10 (spin, Ho 4f in the core) | 500 | Gd14Ho2 | 33.073 | 32 | −628.53052 |  | 0.1767 |
| VASP | r2scan+rvv10 (spin, Ho 4f in the core) | 500 | Gd7Ho1 | 33.073 | 28 | −314.50254 |  | 0.0125 |
| VASP | r2scan+rvv10 (spin, Ho 4f in the core) | 500 | Gd14Ho2 | 33.073 | 12 | −628.78140 |  | 0.2137 |
| VASP | r2scan+rvv10 (spin, Ho 4f in the core) | 600 | Gd7Ho1 | 33.073 | 28 | −314.57234 | 0.008 | 0.0112 |
| VASP | r2scan+rvv10 (spin, Ho 4f in the core) | 500 | Gd1Ho5 | 31.192 | 10 | −203.25210 |  | 0.1100 |
| VASP | r2scan+rvv10 (spin, Ho 4f in the core) | 600 | Gd1Ho5 | 31.408 | 12 | −203.27672 | 0.004 | 0.0019 |
| VASP | r2scan+rvv10 (spin, Ho 4f in the core) | 500 | Gd2Ho10 | 31.408 | 33 | −406.38098 |  | 0.1506 |
| VASP | r2scan+rvv10 (spin, Ho 4f in the core) | 500 | Gd1Ho5 | 31.408 | 45 | −203.23000 |  | 0.0308 |
| VASP | r2scan+rvv10 (spin, Ho 4f in the core) | 500 | Gd1Ho5 | 31.408 | 37 | −203.23227 |  | 0.0290 |
| VASP | r2scan+rvv10 (spin, Ho 4f in the core) | 500 | Gd2Ho10 | 31.408 | 23 | −406.22665 |  | 0.1932 |
| VASP | r2scan+rvv10 (spin, Ho 4f in the core) | 500 | Gd2Ho10 | 31.408 | 35 | −406.22089 |  | 0.1986 |
| VASP | r2scan+rvv10 (spin, Ho 4f in the core) | 500 | Gd2Ho10 | 31.408 | 24 | −406.14987 |  | 0.2126 |
| VASP | r2scan+rvv10 (spin, Ho 4f in the core) | 600 | Gd2Ho10 | 31.437 | 8 | −406.51147 | −0.002 | 0.0106 |
| VASP | r2scan+rvv10 (spin, Ho 4f in the core) | 600 | Gd1Ho5 | 31.408 | 62 | −203.24117 | 0.081 | 0.0338 |
| VASP | r2scan+rvv10 (spin, Ho 4f in the core) | 600 | Gd2Ho10 | 31.437 | 47 | −406.43377 | −0.088 | 0.0417 |
| VASP | r2scan+rvv10 (spin, Ho 4f in the core) | 500 | Gd1Ho3 | 31.517 | 8 | −137.92887 |  | 0.0000 |
| VASP | r2scan+rvv10 (spin, Ho 4f in the core) | 600 | Gd1Ho3 | 31.122 | 8 | −137.94268 | 0.006 | 0.0000 |
| VASP | r2scan+rvv10 (spin, Ho 4f in the core) | 500 | Gd2Ho6 | 31.122 | 11 | −275.81342 |  | 0.0000 |
| VASP | r2scan+rvv10 (spin, Ho 4f in the core) | 500 | Gd1Ho3 | 31.122 | 19 | −137.88804 |  | 0.0000 |
| VASP | r2scan+rvv10 (spin, Ho 4f in the core) | 500 | Gd2Ho6 | 31.122 | 24 | −275.92219 |  | 0.0000 |
| VASP | r2scan+rvv10 (spin, Ho 4f in the core) | 500 | Gd2Ho6 | 31.122 | 24 | −275.96748 |  | 0.0000 |
| VASP | r2scan+rvv10 (spin, Ho 4f in the core) | 600 | Gd2Ho6 | 32.200 | 9 | −276.00966 | −0.012 | 0.0000 |
| VASP | r2scan+rvv10 (spin, Ho 4f in the core) | 600 | Gd2Ho6 | 32.200 | 30 | −276.00640 | −0.658 | 0.0000 |
| VASP | r2scan+rvv10 (spin, Ho 4f in the core) | 500 | Gd1Ho3 | 31.651 | 9 | −137.94690 |  | 0.0000 |
| VASP | r2scan+rvv10 (spin, Ho 4f in the core) | 600 | Gd1Ho3 | 31.300 | 12 | −137.93234 | −0.002 | 0.0000 |
| VASP | r2scan+rvv10 (spin, Ho 4f in the core) | 500 | Gd2Ho6 | 31.300 | 32 | −275.88831 |  | 0.0000 |
| VASP | r2scan+rvv10 (spin, Ho 4f in the core) | 500 | Gd1Ho3 | 31.300 | 34 | −137.91187 |  | 0.0000 |
| VASP | r2scan+rvv10 (spin, Ho 4f in the core) | 500 | Gd1Ho3 | 31.300 | 27 | −137.92106 |  | 0.0000 |
| VASP | r2scan+rvv10 (spin, Ho 4f in the core) | 500 | Gd2Ho6 | 31.300 | 18 | −275.87112 |  | 0.0000 |
| VASP | r2scan+rvv10 (spin, Ho 4f in the core) | 500 | Gd2Ho6 | 31.300 | 41 | −275.96048 |  | 0.0377 |
| VASP | r2scan+rvv10 (spin, Ho 4f in the core) | 600 | Gd2Ho6 | 31.300 | 57 | −275.99293 | 0.175 | 0.0443 |
